# A search for the first reaction for S1: MnAg2B12O21

Its self-consistent runs, the preliminary ones and those for corrections included. Energies and band edges depend on the cutoff and k-points, and different programs and functionals share no zero
| Program | Functional | Cutoff (eV) | Cell | Å³/atom | k-points | Energy (eV) | Pressure (GPa) | Largest force (eV/Å) |
| --- | --- | --- | --- | --- | --- | --- | --- | --- |
| VASP | r2scan+rvv10 (spin) | 500 | B6O9 | 9.215 | 12 | −134.32141 |  | 0.0608 |
| VASP | r2scan+rvv10 | 600 | B6O9 | 8.861 | 7 | −134.36670 | −0.094 | 0.0182 |
| VASP | r2scan+rvv10 | 600 | B6O9 | 8.861 | 28 | −134.36687 | −0.128 | 0.0183 |
| VASP | r2scan+rvv10 (spin) | 500 | Mn2O4 | 9.216 | 24 | −67.52365 |  | 0.0808 |
| VASP | r2scan+rvv10 (spin) | 600 | Mn2O4 | 9.145 | 24 | −67.55967 | 0.190 | 0.0027 |
| VASP | r2scan+rvv10 (spin) | 600 | Mn2O4 | 9.145 | 84 | −67.56318 | 0.190 | 0.0009 |
| VASP | r2scan+rvv10 | 500 | Mn2O4 | 9.145 | 36 | −64.30268 |  | 0.3755 |
| VASP | r2scan+rvv10 (spin) | 500 | Mn2O4 | 9.145 | 36 | −67.52875 |  | 0.0042 |
| VASP | r2scan+rvv10 (spin) | 500 | Mn2O4 | 9.145 | 36 | −67.63208 |  | 0.0850 |
| VASP | r2scan+rvv10 (spin) | 500 | Mn4O8 | 9.145 | 20 | −135.22481 |  | 0.2876 |
| VASP | r2scan+rvv10 (spin) | 500 | Mn2O4 | 9.145 | 40 | −67.52808 |  | 0.0040 |
| VASP | r2scan+rvv10 (spin) | 500 | Mn4O8 | 9.145 | 30 | −135.19733 |  | 0.1274 |
| VASP | r2scan+rvv10 (spin) | 500 | Mn2O4 | 9.145 | 39 | −67.52843 |  | 0.0042 |
| VASP | r2scan+rvv10 (spin) | 500 | Mn4O8 | 9.145 | 26 | −135.25944 |  | 0.0904 |
| VASP | r2scan+rvv10 (spin) | 500 | Mn4O8 | 9.145 | 36 | −135.24292 |  | 0.0985 |
| VASP | r2scan+rvv10 (spin) | 500 | Mn2O4 | 9.145 | 46 | −67.52791 |  | 0.0040 |
| VASP | r2scan+rvv10 (spin) | 600 | Mn4O8 | 9.107 | 8 | −135.30202 | 0.198 | 0.0148 |
| VASP | r2scan+rvv10 (spin) | 600 | Mn2O4 | 9.145 | 84 | −67.66625 | −1.633 | 0.0807 |
| VASP | r2scan+rvv10 (spin) | 500 | Ag4B12O20 | 9.296 | 8 | −357.52752 |  | 0.1297 |
| VASP | r2scan+rvv10 | 600 | Ag4B12O20 | 9.145 | 6 | −357.64772 | −0.019 | 0.0217 |
| VASP | r2scan+rvv10 | 600 | Ag4B12O20 | 9.145 | 20 | −357.65091 | −0.026 | 0.0213 |
| VASP | r2scan+rvv10 | 600 | O1H2 | 650.000 | 1 | −15.06425 | −0.002 | 0.0013 |
| VASP | r2scan+rvv10 | 600 | O1H2 | 650.000 | 1 | −15.06426 | −0.002 | 0.0012 |
| VASP | r2scan+rvv10 (spin) | 500 | H24O12 | 7.553 | 6 | −189.25167 |  | 0.1471 |
| VASP | r2scan+rvv10 | 600 | H24O12 | 7.623 | 6 | −189.36414 | 0.038 | 0.0126 |
| VASP | r2scan+rvv10 | 600 | H24O12 | 7.623 | 16 | −189.36346 | −0.243 | 0.0133 |
| VASP | r2scan+rvv10 (spin) | 500 | H24O12 | 7.799 | 6 | −189.14530 |  | 0.1302 |
| VASP | r2scan+rvv10 | 600 | H24O12 | 7.701 | 6 | −189.29033 | 0.054 | 0.0072 |
| VASP | r2scan+rvv10 | 600 | H24O12 | 7.701 | 18 | −189.29000 | −0.189 | 0.0077 |
| VASP | r2scan+rvv10 (spin) | 500 | H8O4 | 6.227 | 12 | −63.04217 |  | 0.1829 |
| VASP | r2scan+rvv10 | 600 | H8O4 | 6.065 | 12 | −63.09342 | 0.128 | 0.0228 |
| VASP | r2scan+rvv10 | 600 | H8O4 | 6.065 | 40 | −63.09322 | −0.156 | 0.0229 |
| VASP | r2scan+rvv10 (spin) | 500 | B12H12O24 | 8.803 | 7 | −364.42064 |  | 0.2311 |
| VASP | r2scan+rvv10 | 600 | B12H12O24 | 8.389 | 6 | −364.56783 | 0.021 | 0.0088 |
| VASP | r2scan+rvv10 | 600 | B12H12O24 | 8.389 | 24 | −364.56812 | −0.084 | 0.0085 |
